# Phonons of Al2ZnO4 in DFT: Al2ZnW3O13

Calculated with VASP (r²SCAN+rVV10) and phonopy.

## The displacements

| Run | Atom | Displacement (Å) | Energy above the undisplaced cell (meV) | Restoring force over displacement (eV/Å²) | Electronic steps |
| --- | --- | --- | --- | --- | --- |
| 1 | O 1 | 0.0082 0.0082 0.0163 | 4.03 | 14.717 | 16 |
| 2 | O 1 | −0.0082 0.0163 −0.0082 | 4.35 | 16.536 | 16 |
| 3 | O 1 | −0.0163 −0.0082 0.0082 | 5.86 | 23.555 | 13 |
| 4 | O 8 | 0.0082 0.0082 0.0163 | 4.47 | 16.969 | 16 |
| 5 | Al 57 | 0.0082 0.0082 0.0163 | 6.28 | 25.787 | 14 |
| 6 | Al 57 | −0.0082 0.0163 −0.0082 | 4.83 | 18.573 | 14 |
| 7 | Al 57 | −0.0163 −0.0082 0.0082 | 5.14 | 20.364 | 15 |
| 8 | Al 71 | 0.0082 0.0082 0.0163 | 5.18 | 20.372 | 15 |
| 9 | Zn 85 | 0.0082 0.0082 0.0163 | 3.85 | 13.179 | 16 |
| 10 | O 1 | −0.0082 −0.0082 −0.0163 | 3.98 | 14.164 | 13 |
| 11 | O 1 | 0.0082 −0.0163 0.0082 | 4.58 | 16.949 | 17 |
| 12 | O 1 | 0.0163 0.0082 −0.0082 | 5.85 | 23.945 | 13 |
| 13 | O 8 | −0.0082 −0.0082 −0.0163 | 4.46 | 16.554 | 15 |
| 14 | Zn 85 | −0.0082 −0.0082 −0.0163 | 3.67 | 12.948 | 13 |
| 15 | Al 57 | −0.0082 −0.0082 −0.0163 | 6.27 | 25.790 | 21 |
| 16 | Al 57 | 0.0082 −0.0163 0.0082 | 4.83 | 18.567 | 15 |
| 17 | Al 57 | 0.0163 0.0082 −0.0082 | 5.31 | 20.367 | 10 |
| 18 | Al 71 | −0.0082 −0.0082 −0.0163 | 5.19 | 20.372 | 15 |

## The run that the report quotes

```
DAV:  15    -0.917928721162E+03   -0.45156E-04   -0.90381E-06   680   0.456E-02    0.785E-02
DAV:  16    -0.917928725693E+03   -0.45309E-05   -0.16319E-06   544   0.143E-02    0.769E-02
DAV:  17    -0.917928750972E+03   -0.25279E-04   -0.17014E-06   528   0.313E-02    0.638E-02
DAV:  18    -0.917928845777E+03   -0.94805E-04   -0.74308E-06   624   0.727E-02    0.146E-02
DAV:  19    -0.917928874985E+03   -0.29208E-04   -0.31386E-06   544   0.270E-02    0.241E-03
DAV:  20    -0.917928880018E+03   -0.50330E-05   -0.14530E-06   504   0.125E-02    0.127E-03
DAV:  21    -0.917928880185E+03   -0.16652E-06   -0.10765E-06   504   0.693E-03
   1 F= -.91792888E+03 E0= -.91792888E+03  d E =-.113744E-17
```

```
  FREE ENERGIE OF THE ION-ELECTRON SYSTEM (eV)
  ---------------------------------------------------
  free  energy   TOTEN  =      -917.92888018 eV

  energy  without entropy=     -917.92888018  energy(sigma->0) =     -917.92888018
 POSITION                                       TOTAL-FORCE (eV/Angst)
 -----------------------------------------------------------------------------------
     -3.13755      0.89372     11.20010        -0.021368     -0.016206     -0.072201
      0.89372      4.92500      3.13755        -0.003868      0.007726      0.006356
     -3.13755      4.92500     -0.89373        -0.003137      0.001950     -0.005327
     -7.16883      4.92500      3.13755         0.002600      0.001157      0.005674
     -3.13755      4.92500      7.16882        -0.005205      0.000614      0.002769
     -3.13755      0.89372      3.13755        -0.000998      0.001384     -0.006396
     -3.13755      8.95627      3.13755        -0.003245      0.003565      0.006537
     -5.15319      1.12192      9.18446         0.004233      0.005627      0.016202
     -1.12191      5.15319      1.12192        -0.008516      0.005359      0.003960
     -1.12191      9.18446      5.15319         0.000510      0.009461      0.000955
     -9.18446      5.15319      1.12192        -0.035828     -0.014826     -0.036126
     -5.15319      5.15319      5.15319        -0.005463      0.007660      0.008276
     -5.15319      1.12192      1.12192        -0.002343      0.002389      0.001993
     -1.12191      1.12192      5.15319        -0.011555      0.006322      0.012131
     -5.15319     -1.12191      6.94064         0.016010      0.013906      0.004931
     -9.18446     -1.12191      2.90936         0.005622     -0.013224     -0.003702
     -1.12191      6.94064      2.90936         0.002489      0.001012     -0.000305
     -5.15319      6.94064      6.94064        -0.010575      0.003931     -0.002306
     -5.15319      2.90936      2.90936         0.003071     -0.001344     -0.005341
     -1.12191      2.90936      6.94064         0.001100      0.000667      0.000575
     -5.15319      6.94064     -1.12191        -0.000766     -0.003653     -0.015823
     -6.94063      6.94064      5.15319         0.001541      0.005196      0.010502
     -6.94063     -1.12191      5.15319        -0.017905     -0.035482     -0.041044
      1.12192      6.94064      5.15319         0.003548     -0.003068      0.001418
     -6.94063      2.90936      1.12192         0.004279     -0.008838     -0.004112
     -2.90936      2.90936      5.15319        -0.000400     -0.002541      0.000780
      1.12192      2.90936      9.18446         0.005819     -0.000022     -0.005005
     -2.90936      6.94064      1.12192         0.000954     -0.010895      0.005867
     -4.92500     -0.89373      3.13755        -0.003463     -0.001975     -0.008274
     -4.92500      3.13755      7.16882        -0.000067      0.003146      0.007639
     -8.95627      3.13755      3.13755         0.003533     -0.010716      0.004111
     -4.92500      7.16882      3.13755        -0.000918      0.002551      0.008292
     -4.92500      3.13755     -0.89373         0.000753      0.000610      0.002773
     -0.89373      3.13755      3.13755        -0.013180      0.005948      0.005620
     -0.89373     11.20010      3.13755         0.013599      0.016185      0.012436
     -3.13755      3.13755      8.95627        -0.001009     -0.002929      0.007912
     -7.16883      3.13755      4.92500         0.001558      0.004668      0.003347
    -11.20010      3.13755      0.89372        -0.019764     -0.030776     -0.039046
     -3.13755     -0.89373      4.92500         0.003813      0.008074     -0.002845
     -3.13755      7.16882      4.92500        -0.002606      0.005757      0.003038
     -3.13755      3.13755      0.89372         0.002539     -0.000564     -0.001313
      0.89372      3.13755      4.92500        -0.000141      0.013288      0.013519
     -2.90936      1.12192      6.94064         0.004375      0.000707      0.004437
     -6.94063      1.12192      2.90936         0.004675     -0.000719     -0.007213
     -6.94063      5.15319      6.94064         0.003685      0.005171      0.004464
     -6.94063      5.15319     -1.12191         0.006626     -0.001114     -0.008503
     -2.90936      5.15319      2.90936         0.002237     -0.001741      0.001003
      1.12192      5.15319      6.94064         0.010016     -0.001086      0.003529
     -2.90936      9.18446     -1.12191        -0.013066     -0.018089     -0.060979
     -4.92500      8.95627      4.92500        -0.002771     -0.002443      0.003533
     -4.92500      0.89372      4.92500         0.009391      0.000729     -0.007552
     -4.92500      4.92500      8.95627         0.000220     -0.003227     -0.004775
     -4.92500      4.92500      0.89372         0.006454     -0.006290     -0.006544
     -0.89373      4.92500      4.92500         0.003701     -0.001484     -0.000599
     -0.89373      0.89372      0.89372        -0.029631     -0.023950     -0.045469
     -8.95627      4.92500      4.92500         0.013104     -0.002897      0.007398
     -7.06289     -3.03162      5.02276         0.239658      0.239812      0.391993
      1.00782      5.03909      5.03909        -0.005793     -0.006820     -0.008135
     -3.02346      5.03909      1.00782         0.002885      0.007645      0.004230
     -7.05473      5.03909      5.03909        -0.005785     -0.006777     -0.008114
     -7.05473      1.00782      1.00782         0.002844      0.007675      0.004211
     -3.02346      1.00782      5.03909         0.001258     -0.002661      0.001332
     -3.02346      9.07037      5.03909         0.001300     -0.002621      0.001422
     -9.07037      5.03909      3.02346        -0.065220      0.006314     -0.042858
      3.02346      5.03909      7.05473        -0.066606      0.006615     -0.043793
     -1.00782      5.03909      3.02346         0.002644     -0.005417     -0.002982
     -5.03909      5.03909      7.05473         0.002548     -0.005305     -0.002974
     -5.03909      1.00782      3.02346        -0.003633      0.000727      0.005175
     -1.00782      1.00782      7.05473        -0.001193     -0.001002     -0.010484
     -5.03909      5.03909     -1.00782        -0.003618      0.000668      0.005230
      1.00782      3.02346      3.02346         0.006410     -0.065490     -0.043372
     -3.02346      3.02346     -1.00782        -0.005230      0.002137     -0.000214
     -3.02346      7.05473      3.02346         0.000483     -0.002219     -0.006720
     -7.05473      7.05473      7.05473         0.006718     -0.066896     -0.044301
     -7.05473      3.02346      3.02346        -0.005283      0.002169     -0.000218
     -3.02346      3.02346      7.05473         0.000485     -0.002257     -0.006737
     -3.02346     -1.00782      3.02346        -0.000985     -0.002524      0.008863
     -5.03909     -1.00782      5.03909        -0.035041     -0.035010      0.016494
     -5.03909      3.02346      9.07037        -0.003858      0.002089     -0.005907
     -1.00782      7.05473      1.00782        -0.003853      0.002044     -0.005918
     -5.03909      7.05473      5.03909         0.004004     -0.005074     -0.007342
     -5.03909      3.02346      1.00782        -0.004463      0.001790      0.002333
     -1.00782      3.02346      5.03909         0.003940     -0.005130     -0.007361
     -5.03909      7.05473     -3.02346        -0.035283     -0.035233      0.016920
     -2.01564      2.01564     10.07819         0.018108      0.025306     -0.023539
     -6.04691      2.01564      6.04691        -0.009677     -0.001857     -0.003222
    -10.07819      2.01564      2.01564         0.021394      0.005335      0.019703
     -6.04691      6.04691      2.01564        -0.003736      0.007234      0.002160
     -2.01564      6.04691      6.04691        -0.002216     -0.001609      0.006476
     -2.01564      2.01564      2.01564         0.008090      0.004978      0.008238
     -2.01564     10.07819      2.01564        -0.009977     -0.015129     -0.010035
     -4.03127      0.00000      8.06255        -0.014614     -0.010627     -0.017039
     -8.06255     -0.00000      4.03127         0.020998     -0.001768      0.017139
     -0.00000      8.06255      4.03127         0.001737     -0.008551      0.005645
     -8.06255      4.03127      0.00000         0.003444      0.021262      0.012682
     -4.03127      4.03127      4.03127        -0.007025      0.007097      0.006866
      0.00000      4.03127      8.06255        -0.001151      0.000332     -0.008607
     -4.03127      8.06255     -0.00000         0.021022      0.014087     -0.018416
 -----------------------------------------------------------------------------------
    total drift:                               -0.000171     -0.000056      0.000398
```

## Frequencies at the wave vectors that the supercell holds, in THz

(0.286, −0.286, 0.143): 4.04 4.58 4.86 5.01 5.56 6.12 7.14 7.54 8.25 8.72 9.69 9.88 10.84 11.18 12.16 12.46 12.77 12.90 13.16 13.54 13.72 13.92 14.63 15.25 15.41 15.53 15.82 16.33 16.81 17.14 17.70 18.22 18.31 19.01 19.26 19.35 19.81 20.10 21.73 23.23 23.49 23.65
